# A comparison of methods: Si4SnPbO12

The nominal charges in Si4SnPbO12 are Si +4, Sn +4, Pb +4 and O -2.

VASP's OUTCAR for polymorph F2, relaxed in r2SCAN+D3(BJ)
  FREE ENERGIE OF THE ION-ELECTRON SYSTEM (eV)
  ---------------------------------------------------
  free  energy   TOTEN  =      -233.16539566 eV
  energy  without entropy=     -233.16539566  energy(sigma->0) =     -233.16539566
 Edisp (eV)   -1.48831
  in kB      -1.64756    -1.78688    -1.74060     0.00000     0.00000    -0.06496
  external pressure =       -1.73 kB  Pullay stress =        0.00 kB
 VOLUME and BASIS-vectors are now :
 -----------------------------------------------------------------------------
  energy-cutoff  :      600.00
  volume of cell :      221.45
      direct lattice vectors                 reciprocal lattice vectors
    -1.781371196 -0.000000000  5.037331191     0.000029957  0.000000000  0.198528412
     4.898319742 -4.487577770 -0.000739130     0.102081266 -0.111418682  0.036099399
     4.898319742  4.487577770 -0.000739130     0.102081266  0.111418682  0.036099399
  length of vectors
     5.343031804  6.643183807  6.643183807     0.198528415  0.155363684  0.155363684

VASP's OUTCAR for polymorph F2, relaxed in r2SCAN+D4
  FREE ENERGIE OF THE ION-ELECTRON SYSTEM (eV)
  ---------------------------------------------------
  free  energy   TOTEN  =      -233.14642360 eV
  energy  without entropy=     -233.14642360  energy(sigma->0) =     -233.14642360
  Edisp (eV):   -1.46747
  in kB      -1.59045    -1.81626    -1.73487     0.00000     0.00000    -0.07952
  external pressure =       -1.71 kB  Pullay stress =        0.00 kB
 VOLUME and BASIS-vectors are now :
 -----------------------------------------------------------------------------
  energy-cutoff  :      600.00
  volume of cell :      221.74
      direct lattice vectors                 reciprocal lattice vectors
    -1.782165475 -0.000000000  5.039479287     0.000033981  0.000000000  0.198445217
     4.900221870 -4.489919836 -0.000839101     0.102042375 -0.111360563  0.036086347
     4.900221870  4.489919836 -0.000839101     0.102042375  0.111360563  0.036086347
  length of vectors
     5.345321811  6.646168461  6.646168461     0.198445220  0.155293418  0.155293418

VASP's OUTCAR for polymorph F2, relaxed in r2SCAN+rVV10
  FREE ENERGIE OF THE ION-ELECTRON SYSTEM (eV)
  ---------------------------------------------------
  free  energy   TOTEN  =      -228.19241944 eV
  energy  without entropy=     -228.19241944  energy(sigma->0) =     -228.19241944
  in kB      -1.60817    -1.36972    -1.50621     0.00000    -0.00000    -0.26371
  external pressure =       -1.49 kB  Pullay stress =        0.00 kB
 VOLUME and BASIS-vectors are now :
 -----------------------------------------------------------------------------
  energy-cutoff  :      600.00
  volume of cell :      221.20
      direct lattice vectors                 reciprocal lattice vectors
    -1.785886011  0.000000000  5.033639048    -0.000241932 -0.000000000  0.198577595
     4.895952709 -4.485784595  0.005964861     0.102081045 -0.111463221  0.036217359
     4.895952709  4.485784595  0.005964861     0.102081045  0.111463221  0.036217359
  length of vectors
     5.341058969  6.640229811  6.640229811     0.198577743  0.155422928  0.155422928

VASP's OUTCAR for polymorph F3, relaxed in r2SCAN+D3(BJ)
  FREE ENERGIE OF THE ION-ELECTRON SYSTEM (eV)
  ---------------------------------------------------
  free  energy   TOTEN  =      -466.19335536 eV
  energy  without entropy=     -466.19335536  energy(sigma->0) =     -466.19335536
 Edisp (eV)   -2.98239
  in kB      -1.26904    -1.61275    -1.77437     0.00000     0.00000     0.10586
  external pressure =       -1.55 kB  Pullay stress =        0.00 kB
 VOLUME and BASIS-vectors are now :
 -----------------------------------------------------------------------------
  energy-cutoff  :      600.00
  volume of cell :      442.42
      direct lattice vectors                 reciprocal lattice vectors
     0.027269127  0.000000000 -5.328052211    -0.000162119 -0.000000000 -0.187686678
     0.000000000 -8.951683363  0.000000000     0.000000000 -0.111710832  0.000000000
    -9.276139988 -0.000000000  0.008012478    -0.107803938 -0.000000000 -0.000551744
  length of vectors
     5.328121992  8.951683363  9.276143448     0.187686748  0.111710832  0.107805350

VASP's OUTCAR for polymorph F3, relaxed in r2SCAN+D4
  FREE ENERGIE OF THE ION-ELECTRON SYSTEM (eV)
  ---------------------------------------------------
  free  energy   TOTEN  =      -466.15517643 eV
  energy  without entropy=     -466.15517643  energy(sigma->0) =     -466.15517643
  Edisp (eV):   -2.94026
  in kB      -1.82664    -2.27775    -2.37449     0.00000     0.00000     0.11531
  external pressure =       -2.16 kB  Pullay stress =        0.00 kB
 VOLUME and BASIS-vectors are now :
 -----------------------------------------------------------------------------
  energy-cutoff  :      600.00
  volume of cell :      443.15
      direct lattice vectors                 reciprocal lattice vectors
     0.027885538  0.000000000 -5.330263465    -0.000183220  0.000000000 -0.187608946
     0.000000000 -8.957808353  0.000000000     0.000000000 -0.111634449  0.000000000
    -9.281222114  0.000000000  0.009064073    -0.107744982  0.000000000 -0.000563673
  length of vectors
     5.330336407  8.957808353  9.281226540     0.187609035  0.111634449  0.107746456

VASP's OUTCAR for polymorph F3, relaxed in r2SCAN+rVV10
  FREE ENERGIE OF THE ION-ELECTRON SYSTEM (eV)
  ---------------------------------------------------
  free  energy   TOTEN  =      -456.24772768 eV
  energy  without entropy=     -456.24772768  energy(sigma->0) =     -456.24772768
  in kB      -1.65083    -1.42282    -1.26733     0.00000     0.00000     0.00835
  external pressure =       -1.45 kB  Pullay stress =        0.00 kB
 VOLUME and BASIS-vectors are now :
 -----------------------------------------------------------------------------
  energy-cutoff  :      600.00
  volume of cell :      441.87
      direct lattice vectors                 reciprocal lattice vectors
     0.026302814  0.000000000 -5.326380607     0.000128382 -0.000000000 -0.187744117
    -0.000000000 -8.945547240  0.000000000     0.000000000 -0.111787460  0.000000000
    -9.273644304 -0.000000000 -0.006341455    -0.107832109  0.000000000 -0.000532498
  length of vectors
     5.326445551  8.945547240  9.273646472     0.187744161  0.111787460  0.107833424

VASP's OUTCAR for polymorph F1, relaxed in r2SCAN+D3(BJ)
  FREE ENERGIE OF THE ION-ELECTRON SYSTEM (eV)
  ---------------------------------------------------
  free  energy   TOTEN  =      -233.33625355 eV
  energy  without entropy=     -233.33625355  energy(sigma->0) =     -233.33625355
 Edisp (eV)   -1.96572
  in kB      -2.35590    -2.35590    -2.25447     0.00000     0.00000    -0.00000
  external pressure =       -2.32 kB  Pullay stress =        0.00 kB
 VOLUME and BASIS-vectors are now :
 -----------------------------------------------------------------------------
  energy-cutoff  :      600.00
  volume of cell :      167.95
      direct lattice vectors                 reciprocal lattice vectors
     4.670890788 -0.000000000  0.000000000     0.214091925  0.123606031  0.000000000
    -2.335445394  4.045110080  0.000000000     0.000000000  0.247212061  0.000000000
     0.000000000  0.000000000  8.889045761     0.000000000  0.000000000  0.112498015
  length of vectors
     4.670890788  4.670890788  8.889045761     0.247212061  0.247212061  0.112498015

VASP's OUTCAR for polymorph F1, relaxed in r2SCAN+D4
  FREE ENERGIE OF THE ION-ELECTRON SYSTEM (eV)
  ---------------------------------------------------
  free  energy   TOTEN  =      -233.23101035 eV
  energy  without entropy=     -233.23101035  energy(sigma->0) =     -233.23101035
  Edisp (eV):   -1.85809
  in kB      -2.41911    -2.41911    -2.31710     0.00000    -0.00000     0.00000
  external pressure =       -2.39 kB  Pullay stress =        0.00 kB
 VOLUME and BASIS-vectors are now :
 -----------------------------------------------------------------------------
  energy-cutoff  :      600.00
  volume of cell :      168.16
      direct lattice vectors                 reciprocal lattice vectors
     4.672500088 -0.000000000  0.000000000     0.214018187  0.123563458 -0.000000000
    -2.336250044  4.046503776  0.000000000     0.000000000  0.247126916 -0.000000000
     0.000000000  0.000000000  8.894129994    -0.000000000 -0.000000000  0.112433706
  length of vectors
     4.672500088  4.672500088  8.894129994     0.247126916  0.247126916  0.112433706

VASP's OUTCAR for polymorph F1, relaxed in r2SCAN+rVV10
  FREE ENERGIE OF THE ION-ELECTRON SYSTEM (eV)
  ---------------------------------------------------
  free  energy   TOTEN  =      -228.47005759 eV
  energy  without entropy=     -228.47005759  energy(sigma->0) =     -228.47005759
  in kB      -2.53205    -2.53205    -2.46928    -0.00000     0.00000     0.00000
  external pressure =       -2.51 kB  Pullay stress =        0.00 kB
 VOLUME and BASIS-vectors are now :
 -----------------------------------------------------------------------------
  energy-cutoff  :      600.00
  volume of cell :      168.26
      direct lattice vectors                 reciprocal lattice vectors
     4.675046733 -0.000000000  0.000000000     0.213901605  0.123496149 -0.000000000
    -2.337523366  4.048709234  0.000000000     0.000000000  0.246992299 -0.000000000
     0.000000000  0.000000000  8.889742819    -0.000000000 -0.000000000  0.112489193
  length of vectors
     4.675046733  4.675046733  8.889742819     0.246992299  0.246992299  0.112489193

VASP's OUTCAR for SiO2, relaxed in r2SCAN+D3(BJ)
  FREE ENERGIE OF THE ION-ELECTRON SYSTEM (eV)
  ---------------------------------------------------
  free  energy   TOTEN  =       -90.21627446 eV
  energy  without entropy=      -90.21627446  energy(sigma->0) =      -90.21627446
 Edisp (eV)   -0.64136
  in kB      -2.01310    -2.01310    -1.95155     0.00000     0.00000     0.00000
  external pressure =       -1.99 kB  Pullay stress =        0.00 kB
 VOLUME and BASIS-vectors are now :
 -----------------------------------------------------------------------------
  energy-cutoff  :      600.00
  volume of cell :      110.75
      direct lattice vectors                 reciprocal lattice vectors
     4.875125160  0.000000000  0.000000000     0.205122939  0.118427784  0.000000000
    -2.437562580  4.221982235  0.000000000     0.000000000  0.236855568  0.000000000
     0.000000000  0.000000000  5.380977334     0.000000000  0.000000000  0.185839846
  length of vectors
     4.875125160  4.875125160  5.380977334     0.236855568  0.236855568  0.185839846

VASP's OUTCAR for SiO2, relaxed in r2SCAN+D4
  FREE ENERGIE OF THE ION-ELECTRON SYSTEM (eV)
  ---------------------------------------------------
  free  energy   TOTEN  =       -90.22586020 eV
  energy  without entropy=      -90.22586020  energy(sigma->0) =      -90.22586020
  Edisp (eV):   -0.64900
  in kB      -2.04193    -2.04193    -1.97840     0.00000     0.00000     0.00000
  external pressure =       -2.02 kB  Pullay stress =        0.00 kB
 VOLUME and BASIS-vectors are now :
 -----------------------------------------------------------------------------
  energy-cutoff  :      600.00
  volume of cell :      111.12
      direct lattice vectors                 reciprocal lattice vectors
     4.880990161  0.000000000  0.000000000     0.204876463  0.118285481  0.000000000
    -2.440495081  4.227061475  0.000000000     0.000000000  0.236570962  0.000000000
     0.000000000  0.000000000  5.385735977     0.000000000  0.000000000  0.185675645
  length of vectors
     4.880990161  4.880990161  5.385735977     0.236570962  0.236570962  0.185675645

VASP's OUTCAR for SiO2, relaxed in r2SCAN+rVV10
  FREE ENERGIE OF THE ION-ELECTRON SYSTEM (eV)
  ---------------------------------------------------
  free  energy   TOTEN  =       -88.09427975 eV
  energy  without entropy=      -88.09427975  energy(sigma->0) =      -88.09427975
  in kB      -2.01965    -2.01965    -1.94787     0.00000     0.00000     0.00000
  external pressure =       -2.00 kB  Pullay stress =        0.00 kB
 VOLUME and BASIS-vectors are now :
 -----------------------------------------------------------------------------
  energy-cutoff  :      600.00
  volume of cell :      110.13
      direct lattice vectors                 reciprocal lattice vectors
     4.864365555  0.000000000  0.000000000     0.205576655  0.118689737 -0.000000000
    -2.432182778  4.212664144  0.000000000     0.000000000  0.237379474  0.000000000
     0.000000000  0.000000000  5.374085461     0.000000000 -0.000000000  0.186078172
  length of vectors
     4.864365555  4.864365555  5.374085461     0.237379474  0.237379474  0.186078172

VASP's OUTCAR for SnO2, relaxed in r2SCAN+D3(BJ)
  FREE ENERGIE OF THE ION-ELECTRON SYSTEM (eV)
  ---------------------------------------------------
  free  energy   TOTEN  =       -85.40254946 eV
  energy  without entropy=      -85.40254946  energy(sigma->0) =      -85.40254946
 Edisp (eV)   -0.62669
  in kB      -2.42109    -2.42109    -2.58851     0.00000     0.00000     0.00000
  external pressure =       -2.48 kB  Pullay stress =        0.00 kB
 VOLUME and BASIS-vectors are now :
 -----------------------------------------------------------------------------
  energy-cutoff  :      600.00
  volume of cell :       72.13
      direct lattice vectors                 reciprocal lattice vectors
     0.000000000  0.000000000  3.198046142     0.000000000  0.000000000  0.312690923
     4.749246476  0.000000000  0.000000000     0.210559718  0.000000000  0.000000000
     0.000000000  4.749246476  0.000000000     0.000000000  0.210559718  0.000000000
  length of vectors
     3.198046142  4.749246476  4.749246476     0.312690923  0.210559718  0.210559718

VASP's OUTCAR for SnO2, relaxed in r2SCAN+D4
  FREE ENERGIE OF THE ION-ELECTRON SYSTEM (eV)
  ---------------------------------------------------
  free  energy   TOTEN  =       -85.37565830 eV
  energy  without entropy=      -85.37565830  energy(sigma->0) =      -85.37565830
  Edisp (eV):   -0.59931
  in kB      -2.44730    -2.44730    -2.63665     0.00000     0.00000     0.00000
  external pressure =       -2.51 kB  Pullay stress =        0.00 kB
 VOLUME and BASIS-vectors are now :
 -----------------------------------------------------------------------------
  energy-cutoff  :      600.00
  volume of cell :       72.18
      direct lattice vectors                 reciprocal lattice vectors
     0.000000000  0.000000000  3.198608271     0.000000000  0.000000000  0.312635970
     4.750435524  0.000000000  0.000000000     0.210507015  0.000000000  0.000000000
     0.000000000  4.750435524  0.000000000     0.000000000  0.210507015  0.000000000
  length of vectors
     3.198608271  4.750435524  4.750435524     0.312635970  0.210507015  0.210507015

VASP's OUTCAR for SnO2, relaxed in r2SCAN+rVV10
  FREE ENERGIE OF THE ION-ELECTRON SYSTEM (eV)
  ---------------------------------------------------
  free  energy   TOTEN  =       -83.34047094 eV
  energy  without entropy=      -83.34047094  energy(sigma->0) =      -83.34047094
  in kB      -1.64604    -1.64604    -1.64570     0.00000     0.00000     0.00000
  external pressure =       -1.65 kB  Pullay stress =        0.00 kB
 VOLUME and BASIS-vectors are now :
 -----------------------------------------------------------------------------
  energy-cutoff  :      600.00
  volume of cell :       72.13
      direct lattice vectors                 reciprocal lattice vectors
     0.000000000  0.000000000  3.200562891     0.000000000  0.000000000  0.312445040
     4.747256962  0.000000000  0.000000000     0.210647961  0.000000000  0.000000000
     0.000000000  4.747256962  0.000000000     0.000000000  0.210647961  0.000000000
  length of vectors
     3.200562891  4.747256962  4.747256962     0.312445040  0.210647961  0.210647961

VASP's OUTCAR for PbO2, relaxed in r2SCAN+D3(BJ)
  FREE ENERGIE OF THE ION-ELECTRON SYSTEM (eV)
  ---------------------------------------------------
  free  energy   TOTEN  =      -284.99868419 eV
  energy  without entropy=     -284.99851729  energy(sigma->0) =     -284.99860074
 Edisp (eV)   -1.25248
  in kB      -1.54497    -1.07273    -2.26922     0.00000     0.00000     0.00000
  external pressure =       -1.63 kB  Pullay stress =        0.00 kB
 VOLUME and BASIS-vectors are now :
 -----------------------------------------------------------------------------
  energy-cutoff  :      600.00
  volume of cell :      163.52
      direct lattice vectors                 reciprocal lattice vectors
    -5.042699523  0.000000000  0.000000000    -0.198306482 -0.000000000 -0.000000000
     0.000000000  0.000000000 -5.472213154    -0.000000000 -0.000000000 -0.182741420
     0.000000000 -5.925862614  0.000000000    -0.000000000 -0.168751803 -0.000000000
  length of vectors
     5.042699523  5.472213154  5.925862614     0.198306482  0.182741420  0.168751803

VASP's OUTCAR for PbO2, relaxed in r2SCAN+D4
  FREE ENERGIE OF THE ION-ELECTRON SYSTEM (eV)
  ---------------------------------------------------
  free  energy   TOTEN  =      -284.91689960 eV
  energy  without entropy=     -284.91673439  energy(sigma->0) =     -284.91681699
  Edisp (eV):   -1.16900
  in kB      -1.61652    -1.08737    -2.32753     0.00000     0.00000     0.00000
  external pressure =       -1.68 kB  Pullay stress =        0.00 kB
 VOLUME and BASIS-vectors are now :
 -----------------------------------------------------------------------------
  energy-cutoff  :      600.00
  volume of cell :      163.80
      direct lattice vectors                 reciprocal lattice vectors
    -5.043939747  0.000000000  0.000000000    -0.198257721  0.000000000  0.000000000
     0.000000000  0.000000000 -5.475549778     0.000000000  0.000000000 -0.182630063
     0.000000000 -5.930798440  0.000000000     0.000000000 -0.168611362  0.000000000
  length of vectors
     5.043939747  5.475549778  5.930798440     0.198257721  0.182630063  0.168611362

VASP's OUTCAR for PbO2, relaxed in r2SCAN+rVV10
  FREE ENERGIE OF THE ION-ELECTRON SYSTEM (eV)
  ---------------------------------------------------
  free  energy   TOTEN  =      -280.52840634 eV
  energy  without entropy=     -280.52823469  energy(sigma->0) =     -280.52832052
  in kB      -1.49385    -1.23786    -2.31258     0.00000     0.00000    -0.00000
  external pressure =       -1.68 kB  Pullay stress =        0.00 kB
 VOLUME and BASIS-vectors are now :
 -----------------------------------------------------------------------------
  energy-cutoff  :      600.00
  volume of cell :      163.14
      direct lattice vectors                 reciprocal lattice vectors
    -5.047837677  0.000000000  0.000000000    -0.198104627 -0.000000000 -0.000000000
     0.000000000  0.000000000 -5.466201481    -0.000000000 -0.000000000 -0.182942397
     0.000000000 -5.912609255  0.000000000    -0.000000000 -0.169130067 -0.000000000
  length of vectors
     5.047837677  5.466201481  5.912609255     0.198104627  0.182942397  0.169130067

VASP's OUTCAR for SiPbO3, relaxed in r2SCAN+D3(BJ)
  FREE ENERGIE OF THE ION-ELECTRON SYSTEM (eV)
  ---------------------------------------------------
  free  energy   TOTEN  =     -1142.11529689 eV
  energy  without entropy=    -1142.11529689  energy(sigma->0) =    -1142.11529689
 Edisp (eV)   -5.54393
  in kB      -1.77583    -1.99382    -1.65592     0.00000     0.00000     0.23258
  external pressure =       -1.81 kB  Pullay stress =        0.00 kB
 VOLUME and BASIS-vectors are now :
 -----------------------------------------------------------------------------
  energy-cutoff  :      600.00
  volume of cell :      880.07
      direct lattice vectors                 reciprocal lattice vectors
     0.000000000 -7.014984199  0.000000000     0.000000000 -0.142551996  0.000000000
   -11.167598390  0.000000000  0.001436430    -0.089539870  0.000000000  0.038078295
    -4.777143370  0.000000000-11.233297036    -0.000011450  0.000000000 -0.089016190
  length of vectors
     7.014984199 11.167598482 12.206885805     0.142551996  0.097300281  0.089016191

VASP's OUTCAR for SiPbO3, relaxed in r2SCAN+D4
  FREE ENERGIE OF THE ION-ELECTRON SYSTEM (eV)
  ---------------------------------------------------
  free  energy   TOTEN  =     -1141.98084597 eV
  energy  without entropy=    -1141.98084597  energy(sigma->0) =    -1141.98084597
  Edisp (eV):   -5.37851
  in kB      -3.21084    -3.40089    -3.13449     0.00000     0.00000     0.17924
  external pressure =       -3.25 kB  Pullay stress =        0.00 kB
 VOLUME and BASIS-vectors are now :
 -----------------------------------------------------------------------------
  energy-cutoff  :      600.00
  volume of cell :      888.61
      direct lattice vectors                 reciprocal lattice vectors
     0.000000000 -7.039762541  0.000000000     0.000000000 -0.142050246  0.000000000
   -11.202361593  0.000000000  0.002071515    -0.089259873  0.000000000  0.037958148
    -4.791379964  0.000000000-11.267092561    -0.000016411  0.000000000 -0.088747063
  length of vectors
     7.039762541 11.202361785 12.243557356     0.142050246  0.096995597  0.088747064

VASP's OUTCAR for SiPbO3, relaxed in r2SCAN+rVV10
  FREE ENERGIE OF THE ION-ELECTRON SYSTEM (eV)
  ---------------------------------------------------
  free  energy   TOTEN  =     -1122.73636645 eV
  energy  without entropy=    -1122.73636645  energy(sigma->0) =    -1122.73636645
  in kB      -1.86493    -2.28400    -1.63902     0.00000     0.00000     0.16494
  external pressure =       -1.93 kB  Pullay stress =        0.00 kB
 VOLUME and BASIS-vectors are now :
 -----------------------------------------------------------------------------
  energy-cutoff  :      600.00
  volume of cell :      876.56
      direct lattice vectors                 reciprocal lattice vectors
     0.000000000 -7.007478728  0.000000000     0.000000000 -0.142704679  0.000000000
   -11.154459879  0.000000000 -0.011482258    -0.089689422  0.000000000  0.038064001
    -4.761421813  0.000000000-11.219240250     0.000091792  0.000000000 -0.089171552
  length of vectors
     7.007478728 11.154465788 12.187800847     0.142704679  0.097432339  0.089171599

VASP's OUTCAR for O2 gas, relaxed in r2SCAN+D3(BJ)
  FREE ENERGIE OF THE ION-ELECTRON SYSTEM (eV)
  ---------------------------------------------------
  free  energy   TOTEN  =       -12.04109065 eV
  energy  without entropy=      -12.04109065  energy(sigma->0) =      -12.04109065
 Edisp (eV)   -0.00177
  in kB      -0.04021    -0.03440    -0.06163    -0.00006    -0.00224     0.00125
  external pressure =       -0.05 kB  Pullay stress =        0.00 kB
 VOLUME and BASIS-vectors are now :
 -----------------------------------------------------------------------------
  energy-cutoff  :      600.00
  volume of cell :     1634.34
      direct lattice vectors                 reciprocal lattice vectors
    11.284980000 -0.000000000 -0.000000000     0.088613360 -0.000000000 -0.000000000
     0.000000000 11.338940000  0.000000000     0.000000000  0.088191665 -0.000000000
     0.000000000  0.000000000 12.772320000    -0.000000000 -0.000000000  0.078294311
  length of vectors
    11.284980000 11.338940000 12.772320000     0.088613360  0.088191665  0.078294311

VASP's OUTCAR for O2 gas, relaxed in r2SCAN+D4
  FREE ENERGIE OF THE ION-ELECTRON SYSTEM (eV)
  ---------------------------------------------------
  free  energy   TOTEN  =       -12.04109593 eV
  energy  without entropy=      -12.04109593  energy(sigma->0) =      -12.04109593
  Edisp (eV):   -0.00178
  in kB      -0.04050    -0.03469    -0.06189    -0.00005    -0.00224     0.00121
  external pressure =       -0.05 kB  Pullay stress =        0.00 kB
 VOLUME and BASIS-vectors are now :
 -----------------------------------------------------------------------------
  energy-cutoff  :      600.00
  volume of cell :     1634.34
      direct lattice vectors                 reciprocal lattice vectors
    11.284980000 -0.000000000  0.000000000     0.088613360 -0.000000000 -0.000000000
     0.000000000 11.338940000  0.000000000     0.000000000  0.088191665 -0.000000000
     0.000000000  0.000000000 12.772320000    -0.000000000 -0.000000000  0.078294311
  length of vectors
    11.284980000 11.338940000 12.772320000     0.088613360  0.088191665  0.078294311

VASP's OUTCAR for O2 gas, relaxed in r2SCAN+rVV10
  FREE ENERGIE OF THE ION-ELECTRON SYSTEM (eV)
  ---------------------------------------------------
  free  energy   TOTEN  =       -11.51831383 eV
  energy  without entropy=      -11.51831383  energy(sigma->0) =      -11.51831383
  in kB      -0.04052    -0.03480    -0.06120    -0.00007    -0.00222     0.00103
  external pressure =       -0.05 kB  Pullay stress =        0.00 kB
 VOLUME and BASIS-vectors are now :
 -----------------------------------------------------------------------------
  energy-cutoff  :      600.00
  volume of cell :     1634.34
      direct lattice vectors                 reciprocal lattice vectors
    11.284980000 -0.000000000 -0.000000000     0.088613360 -0.000000000 -0.000000000
     0.000000000 11.338940000  0.000000000     0.000000000  0.088191665 -0.000000000
     0.000000000  0.000000000 12.772320000     0.000000000 -0.000000000  0.078294311
  length of vectors
    11.284980000 11.338940000 12.772320000     0.088613360  0.088191665  0.078294311
